# Inelastic neutron scattering: VBSO3, polymorph S14

The nominal charges in VBSO3 are V +5, B +3, S -2 and O -2.

Inelastic neutron scattering of polymorph S14: peaks of a powder's coherent one-phonon spectrum at 20 K, from the learned potential's phonons, averaged over Q from 2 to 10 1/Å
A peak is a bin, 1.30 meV wide, that stands over three combined standard errors above the dip between it and any higher one. The search starts after the first bin that lies wholly above 0.1 THz, and at most the ten highest are listed.
| Energy (meV) | THz | S (fm² per meV and atom) | Standard error of S over ten batches of directions |
| --- | --- | --- | --- |
| 8.4 | 2.04 | 0.0784 | ±0.0013 |
| 14.9 | 3.61 | 0.0779 | ±0.0018 |
| 24.0 | 5.80 | 0.0515 | ±0.0010 |
| 31.8 | 7.68 | 0.0328 | ±0.0006 |
| 39.5 | 9.56 | 0.0283 | ±0.0006 |
| 49.9 | 12.07 | 0.0198 | ±0.0004 |
| 55.1 | 13.32 | 0.0191 | ±0.0006 |
| 60.3 | 14.58 | 0.0180 | ±0.0004 |
| 82.3 | 19.91 | 0.0190 | ±0.0004 |
| 88.8 | 21.47 | 0.0186 | ±0.0006 |

Limits and warnings
The bars cover the sampling alone. Incoherent scattering, absorption, scattering by several phonons and the modes' widths are left out, as is which Q and E an instrument can reach.
For these phonons DFT's structure of S14 was relaxed afresh in the learned potential, which changed it by 1.1% in volume and up to 0.51 Å in an atom's place. The phonons are those of the result, which can differ from the search's structure too.
As relaxed in the potential, S14 has only the symmetry P1 within the tolerance used, so tensors' entries that DFT's P-1 forbids, and small differences between its equal sites, shouldn't be trusted.
In S14 50% of the rms force at 600 K isn't harmonic, so its values at that temperature and above are rough.
No separate long-range electric term is added to the phonons, so the splitting of longitudinal from transverse optical modes is missing at Γ and rough near it.
Neutrons are strongly absorbed by natural B, and that absorption is left out.
The potential has no spins, and magnetic scattering is left out.

Wall time and hardware
The phonons, the pair distributions and the neutron spectra together, in the learned potential, for S14 (48 atoms in the cell): 87 s on one H100 and 20 CPU cores, both shared with up to five other calculations.
